# A pull to the peak of the stress for S2: MnSnOF6

Its self-consistent runs, the preliminary ones and those for corrections included. Energies and band edges depend on the cutoff and k-points, and different programs and functionals share no zero. A gap that is reported also takes in k-points off these meshes
| Program | Functional | Cutoff (eV) | Cell | Å³/atom | k-points | Energy (eV) | Band edges on its mesh (eV) | Pressure (GPa) | Largest force (eV/Å) |
| --- | --- | --- | --- | --- | --- | --- | --- | --- | --- |
| Our DFT code | r2scan+rvv10 (spin) | 500 | Mn4Sn4O4F24 | 14.031 | 11 | −61467.21697 | 3.7805 5.7939 | −0.227 | 0.1402 |
| Our DFT code | r2scan+rvv10 (spin) | 500 | Mn4Sn4O4F24 | 14.026 | 11 | −61467.25912 | 3.8491 5.7142 | −0.000 | 0.0009 |
| Our DFT code | r2scan+rvv10 (spin) | 500 | Mn4Sn4O4F24 | 14.026 | 30 | −61467.25907 | 3.8491 5.7142 | −0.000 | 0.0009 |
| Our DFT code | r2scan+rvv10 (spin) | 500 | Mn4Sn4O4F24 | 14.088 | 13 | −61467.24914 | 3.7876 5.6378 | −0.192 | 0.0014 |
| Our DFT code | r2scan+rvv10 (spin) | 500 | Mn4Sn4O4F24 | 14.255 | 13 | −61467.23957 | 3.6190 5.5439 | −0.633 | 0.0018 |
| Our DFT code | r2scan+rvv10 (spin) | 500 | Mn4Sn4O4F24 | 14.197 | 13 | −61467.23891 | 3.6749 5.5296 | −0.592 | 0.0007 |
| Our DFT code | r2scan+rvv10 (spin) | 500 | Mn4Sn4O4F24 | 14.087 | 13 | −61467.23129 | 3.7911 5.6331 | −0.185 | 0.0009 |
| Our DFT code | r2scan+rvv10 (spin) | 500 | Mn4Sn4O4F24 | 14.094 | 13 | −61467.24941 | 3.7814 5.6354 | −0.205 | 0.0011 |
| Our DFT code | r2scan+rvv10 (spin) | 500 | Mn4Sn4O4F24 | 14.288 | 13 | −61467.10713 | 3.5768 5.4048 | −0.785 | 0.0013 |
| Our DFT code | r2scan+rvv10 (spin) | 500 | Mn4Sn4O4F24 | 14.301 | 13 | −61467.10727 | 3.5649 5.3987 | −0.809 | 0.0007 |
| Our DFT code | r2scan+rvv10 (spin) | 500 | Mn4Sn4O4F24 | 14.559 | 13 | −61466.66034 | 3.2682 5.0928 | −1.557 | 0.0007 |
| Our DFT code | r2scan+rvv10 (spin) | 500 | Mn4Sn4O4F24 | 14.598 | 13 | −61466.66105 | 3.2359 5.0781 | −1.609 | 0.0020 |
| Our DFT code | r2scan+rvv10 (spin) | 500 | Mn4Sn4O4F24 | 14.877 | 13 | −61465.92475 | 2.8856 4.7667 | −2.414 | 0.0028 |
| Our DFT code | r2scan+rvv10 (spin) | 500 | Mn4Sn4O4F24 | 14.909 | 13 | −61465.92527 | 2.8581 4.7505 | −2.474 | 0.0020 |
| Our DFT code | r2scan+rvv10 (spin) | 500 | Mn4Sn4O4F24 | 15.204 | 13 | −61464.88384 | 2.4329 4.4227 | −3.542 | 0.0031 |
| Our DFT code | r2scan+rvv10 (spin) | 500 | Mn4Sn4O4F24 | 15.157 | 13 | −61464.88705 | 2.4802 4.4444 | −3.384 | 0.0083 |
| Our DFT code | r2scan+rvv10 (spin) | 500 | Mn4Sn4O4F24 | 15.168 | 13 | −61464.88861 | 2.4832 4.4319 | −3.329 | 0.0088 |
| Our DFT code | r2scan+rvv10 (spin) | 500 | Mn4Sn4O4F24 | 15.278 | 13 | −61464.93967 | 2.5101 4.2536 | −3.172 | 0.0060 |
| Our DFT code | r2scan+rvv10 (spin) | 500 | Mn4Sn4O4F24 | 15.411 | 13 | −61465.08203 | 2.4197 4.1176 | −3.428 | 0.0068 |
| Our DFT code | r2scan+rvv10 (spin) | 500 | Mn4Sn4O4F24 | 15.348 | 13 | −61465.20587 | 2.4918 4.1227 | −3.205 | 0.0052 |
| Our DFT code | r2scan+rvv10 (spin) | 500 | Mn4Sn4O4F24 | 15.150 | 13 | −61465.26637 | 2.6680 4.2235 | −2.872 | 0.0051 |
| Our DFT code | r2scan+rvv10 (spin) | 500 | Mn4Sn4O4F24 | 14.986 | 13 | −61465.27823 | 2.7974 4.3120 | −2.702 | 0.0036 |
| Our DFT code | r2scan+rvv10 (spin) | 500 | Mn4Sn4O4F24 | 14.935 | 13 | −61465.27717 | 2.8441 4.3464 | −2.593 | 0.0094 |
| Our DFT code | r2scan+rvv10 (spin) | 500 | Mn4Sn4O4F24 | 14.818 | 13 | −61464.64375 | 3.3662 4.5369 | −0.480 | 0.0066 |
| Our DFT code | r2scan+rvv10 (spin) | 500 | Mn4Sn4O4F24 | 15.224 | 13 | −61464.79892 | 3.0289 4.2673 | −1.501 | 0.0105 |
| Our DFT code | r2scan+rvv10 (spin) | 500 | Mn4Sn4O4F24 | 15.411 | 13 | −61464.88299 | 2.9238 4.1533 | −1.729 | 0.0089 |
| Our DFT code | r2scan+rvv10 (spin) | 500 | Mn4Sn4O4F24 | 15.491 | 13 | −61464.97926 | 2.9238 4.1091 | −1.769 | 0.0048 |
| Our DFT code | r2scan+rvv10 (spin) | 500 | Mn4Sn4O4F24 | 15.491 | 13 | −61465.14195 | 2.9614 4.1179 | −2.732 | 0.0108 |
| Our DFT code | r2scan+rvv10 (spin) | 500 | Mn4Sn4O4F24 | 15.477 | 13 | −61465.47812 | 2.8986 4.1386 | −2.844 | 0.0047 |
| Our DFT code | r2scan+rvv10 (spin) | 500 | Mn4Sn4O4F24 | 15.217 | 13 | −61465.77604 | 3.0695 4.3267 | −2.138 | 0.0099 |
| Our DFT code | r2scan+rvv10 (spin) | 500 | Mn4Sn4O4F24 | 14.934 | 13 | −61466.06289 | 3.4626 4.9054 | −1.030 | 0.0084 |
| Our DFT code | r2scan+rvv10 (spin) | 500 | Mn4Sn4O4F24 | 14.697 | 13 | −61466.28237 | 3.7508 5.4254 | 0.470 | 0.0050 |
| Our DFT code | r2scan+rvv10 (spin) | 500 | Mn4Sn4O4F24 | 14.679 | 13 | −61466.39742 | 3.7901 5.5716 | 1.062 | 0.0076 |
| Our DFT code | r2scan+rvv10 (spin) | 500 | Mn4Sn4O4F24 | 14.855 | 13 | −61466.52880 | 3.6814 5.5298 | 0.716 | 0.0093 |
| Our DFT code | r2scan+rvv10 (spin) | 500 | Mn4Sn4O4F24 | 15.129 | 13 | −61466.57490 | 3.3721 5.4040 | −0.681 | 0.0066 |
| Our DFT code | r2scan+rvv10 (spin) | 500 | Mn4Sn4O4F24 | 15.105 | 13 | −61466.57421 | 3.4003 5.3978 | −0.594 | 0.0039 |
| Our DFT code | r2scan+rvv10 (spin) | 500 | Mn4Sn4O4F24 | 14.940 | 13 | −61465.55248 | 2.8636 4.4457 | −2.389 | 0.0066 |
| Our DFT code | r2scan+rvv10 (spin) | 500 | Mn4Sn4O4F24 | 15.052 | 13 | −61465.66225 | 2.7677 4.3445 | −2.648 | 0.0055 |
| Our DFT code | r2scan+rvv10 (spin) | 500 | Mn4Sn4O4F24 | 14.916 | 13 | −61465.69847 | 2.8842 4.4146 | −2.401 | 0.0053 |
| Our DFT code | r2scan+rvv10 (spin) | 500 | Mn4Sn4O4F24 | 14.859 | 13 | −61465.69908 | 2.9392 4.4535 | −2.260 | 0.0090 |
| Our DFT code | r2scan+rvv10 (spin) | 500 | Mn4Sn4O4F24 | 14.894 | 13 | −61464.87575 | 3.1538 4.4608 | −1.307 | 0.0088 |
| Our DFT code | r2scan+rvv10 (spin) | 500 | Mn4Sn4O4F24 | 15.133 | 13 | −61464.93967 | 2.9974 4.3217 | −1.689 | 0.0045 |
| Our DFT code | r2scan+rvv10 (spin) | 500 | Mn4Sn4O4F24 | 15.422 | 13 | −61465.03177 | 2.8561 4.1629 | −1.920 | 0.0065 |
| Our DFT code | r2scan+rvv10 (spin) | 500 | Mn4Sn4O4F24 | 15.505 | 13 | −61465.09603 | 2.8558 4.1228 | −1.819 | 0.0081 |
| Our DFT code | r2scan+rvv10 (spin) | 500 | Mn4Sn4O4F24 | 15.456 | 13 | −61465.16742 | 2.9773 4.1614 | −1.451 | 0.0102 |
| Our DFT code | r2scan+rvv10 (spin) | 500 | Mn4Sn4O4F24 | 15.384 | 13 | −61465.24317 | 3.0980 4.2088 | −1.281 | 0.0045 |
| Our DFT code | r2scan+rvv10 (spin) | 500 | Mn4Sn4O4F24 | 15.302 | 13 | −61465.56670 | 3.1369 4.2839 | −2.149 | 0.0118 |
| Our DFT code | r2scan+rvv10 (spin) | 500 | Mn4Sn4O4F24 | 15.208 | 13 | −61465.86239 | 3.1688 4.3493 | −1.874 | 0.0035 |
| Our DFT code | r2scan+rvv10 (spin) | 500 | Mn4Sn4O4F24 | 14.772 | 13 | −61466.07083 | 3.5532 4.6861 | −0.553 | 0.0049 |
| Our DFT code | r2scan+rvv10 (spin) | 500 | Mn4Sn4O4F24 | 14.705 | 13 | −61466.36530 | 3.7458 5.1650 | 0.030 | 0.0101 |
| Our DFT code | r2scan+rvv10 (spin) | 500 | Mn4Sn4O4F24 | 14.629 | 13 | −61466.46861 | 3.8028 5.4719 | 0.835 | 0.0062 |
| Our DFT code | r2scan+rvv10 (spin) | 500 | Mn4Sn4O4F24 | 14.866 | 13 | −61466.59215 | 3.6423 5.4801 | 0.505 | 0.0023 |
| Our DFT code | r2scan+rvv10 (spin) | 500 | Mn4Sn4O4F24 | 15.226 | 13 | −61466.63603 | 3.2896 5.3327 | −1.087 | 0.0048 |
| Our DFT code | r2scan+rvv10 (spin) | 500 | Mn4Sn4O4F24 | 14.898 | 13 | −61465.49511 | 2.8827 4.3940 | −2.474 | 0.0074 |
| Our DFT code | r2scan+rvv10 (spin) | 500 | Mn4Sn4O4F24 | 14.971 | 13 | −61465.04641 | 2.7928 4.2972 | −2.762 | 0.0103 |
